# Phonons of F3-1 in DFT: Ba5MgZnFeAgBr18

Calculated with VASP (r²SCAN+rVV10) and phonopy.

## The displacements

| Run | Atom | Displacement (Å) | Energy above the undisplaced cell (meV) | Restoring force over displacement (eV/Å²) | Electronic steps |
| --- | --- | --- | --- | --- | --- |
| 1 | Mg 1 | 0.0200 −0.0001 −0.0000 | 0.94 | 4.667 | 20 |
| 2 | Mg 1 | −0.0019 0.0199 −0.0000 | 1.05 | 4.845 | 20 |
| 3 | Mg 1 | −0.0030 −0.0039 0.0194 | 0.95 | 4.609 | 23 |
| 4 | Fe 2 | 0.0200 −0.0001 −0.0000 | 1.80 | 7.235 | 23 |
| 5 | Fe 2 | −0.0019 0.0199 −0.0000 | 2.26 | 10.932 | 23 |
| 6 | Fe 2 | −0.0030 −0.0039 0.0194 | 1.37 | 6.405 | 23 |
| 7 | Zn 3 | 0.0200 −0.0001 −0.0000 | 1.77 | 8.606 | 23 |
| 8 | Zn 3 | −0.0019 0.0199 −0.0000 | 1.00 | 4.899 | 23 |
| 9 | Zn 3 | −0.0030 −0.0039 0.0194 | 0.70 | 4.648 | 23 |
| 10 | Br 4 | 0.0200 −0.0001 −0.0000 | 1.13 | 5.703 | 20 |
| 11 | Br 4 | −0.0019 0.0199 −0.0000 | 0.37 | 1.431 | 23 |
| 12 | Br 4 | −0.0030 −0.0039 0.0194 | 0.88 | 4.502 | 20 |
| 13 | Br 5 | 0.0200 −0.0001 −0.0000 | 0.55 | 2.412 | 23 |
| 14 | Br 5 | −0.0019 0.0199 −0.0000 | 0.64 | 3.435 | 23 |
| 15 | Br 5 | −0.0030 −0.0039 0.0194 | 0.94 | 3.732 | 20 |
| 16 | Br 6 | 0.0200 −0.0001 −0.0000 | 1.20 | 4.765 | 20 |
| 17 | Br 6 | −0.0019 0.0199 −0.0000 | 0.70 | 3.186 | 20 |
| 18 | Br 6 | −0.0030 −0.0039 0.0194 | 0.56 | 3.458 | 20 |
| 19 | Br 7 | 0.0200 −0.0001 −0.0000 | 0.59 | 2.815 | 20 |
| 20 | Br 7 | −0.0019 0.0199 −0.0000 | 1.23 | 6.233 | 23 |
| 21 | Br 7 | −0.0030 −0.0039 0.0194 | 0.56 | 2.251 | 23 |
| 22 | Br 8 | 0.0200 −0.0001 −0.0000 | 0.37 | 2.758 | 20 |
| 23 | Br 8 | −0.0019 0.0199 −0.0000 | 0.89 | 3.973 | 20 |
| 24 | Br 8 | −0.0030 −0.0039 0.0194 | 0.53 | 2.529 | 20 |
| 25 | Br 9 | 0.0200 −0.0001 −0.0000 | 0.73 | 2.809 | 20 |
| 26 | Br 9 | −0.0019 0.0199 −0.0000 | 0.73 | 2.804 | 20 |
| 27 | Br 9 | −0.0030 −0.0039 0.0194 | 0.72 | 3.865 | 20 |
| 28 | Br 10 | 0.0200 −0.0001 −0.0000 | 0.86 | 4.512 | 23 |
| 29 | Br 10 | −0.0019 0.0199 −0.0000 | 0.60 | 3.331 | 20 |
| 30 | Br 10 | −0.0030 −0.0039 0.0194 | 0.66 | 4.418 | 20 |
| 31 | Br 11 | 0.0200 −0.0001 −0.0000 | 0.30 | 1.717 | 20 |
| 32 | Br 11 | −0.0019 0.0199 −0.0000 | 0.48 | 2.768 | 23 |
| 33 | Br 11 | −0.0030 −0.0039 0.0194 | 0.32 | 1.870 | 20 |
| 34 | Br 12 | 0.0200 −0.0001 −0.0000 | 0.59 | 2.495 | 23 |
| 35 | Br 12 | −0.0019 0.0199 −0.0000 | 2.02 | 10.493 | 20 |
| 36 | Br 12 | −0.0030 −0.0039 0.0194 | 0.45 | 2.371 | 23 |
| 37 | Br 13 | 0.0200 −0.0001 −0.0000 | 0.46 | 2.652 | 23 |
| 38 | Br 13 | −0.0019 0.0199 −0.0000 | 0.11 | 1.108 | 20 |
| 39 | Br 13 | −0.0030 −0.0039 0.0194 | 0.41 | 3.061 | 23 |
| 40 | Br 14 | 0.0200 −0.0001 −0.0000 | 0.70 | 3.569 | 20 |
| 41 | Br 14 | −0.0019 0.0199 −0.0000 | 0.71 | 3.276 | 23 |
| 42 | Br 14 | −0.0030 −0.0039 0.0194 | 0.97 | 4.291 | 23 |
| 43 | Br 15 | 0.0200 −0.0001 −0.0000 | 0.89 | 4.398 | 20 |
| 44 | Br 15 | −0.0019 0.0199 −0.0000 | 0.43 | 2.494 | 23 |
| 45 | Br 15 | −0.0030 −0.0039 0.0194 | 1.01 | 4.325 | 20 |
| 46 | Br 16 | 0.0200 −0.0001 −0.0000 | 0.75 | 3.601 | 23 |
| 47 | Br 16 | −0.0019 0.0199 −0.0000 | 0.71 | 3.657 | 23 |
| 48 | Br 16 | −0.0030 −0.0039 0.0194 | 0.83 | 4.118 | 23 |
| 49 | Br 17 | 0.0200 −0.0001 −0.0000 | 1.30 | 6.754 | 23 |
| 50 | Br 17 | −0.0019 0.0199 −0.0000 | 0.50 | 2.233 | 20 |
| 51 | Br 17 | −0.0030 −0.0039 0.0194 | 0.75 | 2.664 | 20 |
| 52 | Br 18 | 0.0200 −0.0001 −0.0000 | 0.46 | 2.794 | 20 |
| 53 | Br 18 | −0.0019 0.0199 −0.0000 | 0.71 | 3.693 | 23 |
| 54 | Br 18 | −0.0030 −0.0039 0.0194 | 1.14 | 5.780 | 23 |
| 55 | Br 19 | 0.0200 −0.0001 −0.0000 | 0.64 | 3.162 | 20 |
| 56 | Br 19 | −0.0019 0.0199 −0.0000 | 0.50 | 2.734 | 20 |
| 57 | Br 19 | −0.0030 −0.0039 0.0194 | 0.63 | 2.672 | 23 |
| 58 | Br 20 | 0.0200 −0.0001 −0.0000 | 0.65 | 3.868 | 23 |
| 59 | Br 20 | −0.0019 0.0199 −0.0000 | 0.86 | 3.638 | 20 |
| 60 | Br 20 | −0.0030 −0.0039 0.0194 | 0.59 | 2.967 | 20 |
| 61 | Br 21 | 0.0200 −0.0001 −0.0000 | 0.75 | 3.104 | 23 |
| 62 | Br 21 | −0.0019 0.0199 −0.0000 | 0.18 | 2.071 | 20 |
| 63 | Br 21 | −0.0030 −0.0039 0.0194 | 0.99 | 5.596 | 23 |
| 64 | Ag 22 | 0.0200 −0.0001 −0.0000 | 0.18 | 1.660 | 23 |
| 65 | Ag 22 | −0.0019 0.0199 −0.0000 | 0.83 | 2.619 | 23 |
| 66 | Ag 22 | −0.0030 −0.0039 0.0194 | 1.16 | 4.765 | 23 |
| 67 | Ba 23 | 0.0200 −0.0001 −0.0000 | 0.33 | 2.048 | 23 |
| 68 | Ba 23 | −0.0019 0.0199 −0.0000 | 0.74 | 4.221 | 23 |
| 69 | Ba 23 | −0.0030 −0.0039 0.0194 | 0.62 | 3.199 | 20 |
| 70 | Ba 24 | 0.0200 −0.0001 −0.0000 | 0.65 | 3.472 | 23 |
| 71 | Ba 24 | −0.0019 0.0199 −0.0000 | 0.74 | 4.009 | 23 |
| 72 | Ba 24 | −0.0030 −0.0039 0.0194 | 0.63 | 2.987 | 23 |
| 73 | Ba 25 | 0.0200 −0.0001 −0.0000 | 0.74 | 3.333 | 20 |
| 74 | Ba 25 | −0.0019 0.0199 −0.0000 | 0.44 | 2.957 | 23 |
| 75 | Ba 25 | −0.0030 −0.0039 0.0194 | 0.62 | 3.244 | 23 |
| 76 | Ba 26 | 0.0200 −0.0001 −0.0000 | 0.86 | 5.287 | 23 |
| 77 | Ba 26 | −0.0019 0.0199 −0.0000 | 0.38 | 2.193 | 23 |
| 78 | Ba 26 | −0.0030 −0.0039 0.0194 | 0.80 | 3.458 | 23 |
| 79 | Ba 27 | 0.0200 −0.0001 −0.0000 | 0.51 | 2.572 | 20 |
| 80 | Ba 27 | −0.0019 0.0199 −0.0000 | 0.54 | 2.619 | 23 |
| 81 | Ba 27 | −0.0030 −0.0039 0.0194 | 0.63 | 3.679 | 23 |
| 82 | Mg 1 | −0.0200 0.0001 0.0000 | 0.92 | 4.651 | 23 |
| 83 | Mg 1 | 0.0019 −0.0199 0.0000 | 0.89 | 4.819 | 23 |
| 84 | Mg 1 | 0.0030 0.0039 −0.0194 | 0.91 | 4.647 | 23 |
| 85 | Fe 2 | −0.0200 0.0001 0.0000 | 1.36 | 8.325 | 20 |
| 86 | Fe 2 | 0.0019 −0.0199 0.0000 | 2.07 | 10.564 | 23 |
| 87 | Fe 2 | 0.0030 0.0039 −0.0194 | 1.43 | 7.798 | 23 |
| 88 | Zn 3 | −0.0200 0.0001 0.0000 | 1.68 | 8.936 | 23 |
| 89 | Zn 3 | 0.0019 −0.0199 0.0000 | 1.21 | 5.356 | 20 |
| 90 | Zn 3 | 0.0030 0.0039 −0.0194 | 1.08 | 3.907 | 23 |
| 91 | Br 4 | −0.0200 0.0001 0.0000 | 1.12 | 5.561 | 20 |
| 92 | Br 4 | 0.0019 −0.0199 0.0000 | 0.21 | 1.426 | 23 |
| 93 | Br 4 | 0.0030 0.0039 −0.0194 | 0.93 | 4.561 | 23 |
| 94 | Br 5 | −0.0200 0.0001 0.0000 | 0.43 | 2.442 | 23 |
| 95 | Br 5 | 0.0019 −0.0199 0.0000 | 0.73 | 3.391 | 20 |
| 96 | Br 5 | 0.0030 0.0039 −0.0194 | 0.60 | 3.916 | 23 |
| 97 | Br 6 | −0.0200 0.0001 0.0000 | 0.77 | 5.054 | 23 |
| 98 | Br 6 | 0.0019 −0.0199 0.0000 | 0.58 | 3.193 | 23 |
| 99 | Br 6 | 0.0030 0.0039 −0.0194 | 0.82 | 3.422 | 20 |
| 100 | Br 7 | −0.0200 0.0001 0.0000 | 0.53 | 2.774 | 23 |
| 101 | Br 7 | 0.0019 −0.0199 0.0000 | 1.20 | 5.893 | 20 |
| 102 | Br 7 | 0.0030 0.0039 −0.0194 | 0.34 | 2.216 | 23 |
| 103 | Br 8 | −0.0200 0.0001 0.0000 | 0.75 | 2.789 | 23 |
| 104 | Br 8 | 0.0019 −0.0199 0.0000 | 0.71 | 4.032 | 23 |
| 105 | Br 8 | 0.0030 0.0039 −0.0194 | 0.49 | 2.558 | 23 |
| 106 | Br 9 | −0.0200 0.0001 0.0000 | 0.39 | 2.792 | 20 |
| 107 | Br 9 | 0.0019 −0.0199 0.0000 | 0.38 | 2.750 | 23 |
| 108 | Br 9 | 0.0030 0.0039 −0.0194 | 0.84 | 3.939 | 20 |
| 109 | Br 10 | −0.0200 0.0001 0.0000 | 0.96 | 4.535 | 20 |
| 110 | Br 10 | 0.0019 −0.0199 0.0000 | 0.73 | 3.293 | 23 |
| 111 | Br 10 | 0.0030 0.0039 −0.0194 | 1.07 | 4.247 | 23 |
| 112 | Br 11 | −0.0200 0.0001 0.0000 | 0.39 | 1.717 | 20 |
| 113 | Br 11 | 0.0019 −0.0199 0.0000 | 0.64 | 2.795 | 20 |
| 114 | Br 11 | 0.0030 0.0039 −0.0194 | 0.43 | 1.902 | 20 |
| 115 | Br 12 | −0.0200 0.0001 0.0000 | 0.40 | 2.450 | 20 |
| 116 | Br 12 | 0.0019 −0.0199 0.0000 | 2.02 | 9.715 | 20 |
| 117 | Br 12 | 0.0030 0.0039 −0.0194 | 0.48 | 2.307 | 20 |
| 118 | Br 13 | −0.0200 0.0001 0.0000 | 0.60 | 2.606 | 20 |
| 119 | Br 13 | 0.0019 −0.0199 0.0000 | 0.33 | 1.113 | 20 |
| 120 | Br 13 | 0.0030 0.0039 −0.0194 | 0.82 | 3.040 | 23 |
| 121 | Br 14 | −0.0200 0.0001 0.0000 | 0.74 | 3.617 | 20 |
| 122 | Br 14 | 0.0019 −0.0199 0.0000 | 0.60 | 3.266 | 20 |
| 123 | Br 14 | 0.0030 0.0039 −0.0194 | 0.73 | 4.205 | 20 |
| 124 | Br 15 | −0.0200 0.0001 0.0000 | 0.86 | 4.355 | 23 |
| 125 | Br 15 | 0.0019 −0.0199 0.0000 | 0.55 | 2.420 | 20 |
| 126 | Br 15 | 0.0030 0.0039 −0.0194 | 0.75 | 4.465 | 20 |
| 127 | Br 16 | −0.0200 0.0001 0.0000 | 0.71 | 3.647 | 23 |
| 128 | Br 16 | 0.0019 −0.0199 0.0000 | 0.75 | 3.587 | 20 |
| 129 | Br 16 | 0.0030 0.0039 −0.0194 | 0.83 | 4.168 | 20 |
| 130 | Br 17 | −0.0200 0.0001 0.0000 | 1.31 | 6.337 | 20 |
| 131 | Br 17 | 0.0019 −0.0199 0.0000 | 0.39 | 2.213 | 23 |
| 132 | Br 17 | 0.0030 0.0039 −0.0194 | 0.34 | 2.740 | 20 |
| 133 | Br 18 | −0.0200 0.0001 0.0000 | 0.65 | 2.782 | 23 |
| 134 | Br 18 | 0.0019 −0.0199 0.0000 | 0.78 | 3.718 | 23 |
| 135 | Br 18 | 0.0030 0.0039 −0.0194 | 1.22 | 6.009 | 20 |
| 136 | Br 19 | −0.0200 0.0001 0.0000 | 0.62 | 3.156 | 20 |
| 137 | Br 19 | 0.0019 −0.0199 0.0000 | 0.62 | 2.864 | 20 |
| 138 | Br 19 | 0.0030 0.0039 −0.0194 | 0.44 | 2.670 | 20 |
| 139 | Br 20 | −0.0200 0.0001 0.0000 | 0.92 | 3.934 | 23 |
| 140 | Br 20 | 0.0019 −0.0199 0.0000 | 0.63 | 3.797 | 23 |
| 141 | Br 20 | 0.0030 0.0039 −0.0194 | 0.61 | 3.024 | 23 |
| 142 | Br 21 | −0.0200 0.0001 0.0000 | 0.50 | 3.110 | 23 |
| 143 | Br 21 | 0.0019 −0.0199 0.0000 | 0.65 | 2.071 | 20 |
| 144 | Br 21 | 0.0030 0.0039 −0.0194 | 1.21 | 5.391 | 23 |
| 145 | Ag 22 | −0.0200 0.0001 0.0000 | 0.49 | 1.710 | 23 |
| 146 | Ag 22 | 0.0019 −0.0199 0.0000 | 0.21 | 2.543 | 20 |
| 147 | Ag 22 | 0.0030 0.0039 −0.0194 | 0.74 | 4.746 | 23 |
| 148 | Ba 23 | −0.0200 0.0001 0.0000 | 0.48 | 1.982 | 20 |
| 149 | Ba 23 | 0.0019 −0.0199 0.0000 | 0.93 | 4.127 | 20 |
| 150 | Ba 23 | 0.0030 0.0039 −0.0194 | 0.66 | 3.138 | 23 |
| 151 | Ba 24 | −0.0200 0.0001 0.0000 | 0.74 | 3.456 | 23 |
| 152 | Ba 24 | 0.0019 −0.0199 0.0000 | 0.85 | 3.960 | 23 |
| 153 | Ba 24 | 0.0030 0.0039 −0.0194 | 0.56 | 2.936 | 20 |
| 154 | Ba 25 | −0.0200 0.0001 0.0000 | 0.59 | 3.310 | 23 |
| 155 | Ba 25 | 0.0019 −0.0199 0.0000 | 0.76 | 2.988 | 23 |
| 156 | Ba 25 | 0.0030 0.0039 −0.0194 | 0.69 | 3.198 | 23 |
| 157 | Ba 26 | −0.0200 0.0001 0.0000 | 1.25 | 5.240 | 23 |
| 158 | Ba 26 | 0.0019 −0.0199 0.0000 | 0.49 | 2.110 | 23 |
| 159 | Ba 26 | 0.0030 0.0039 −0.0194 | 0.58 | 3.432 | 23 |
| 160 | Ba 27 | −0.0200 0.0001 0.0000 | 0.51 | 2.542 | 20 |
| 161 | Ba 27 | 0.0019 −0.0199 0.0000 | 0.52 | 2.670 | 20 |
| 162 | Ba 27 | 0.0030 0.0039 −0.0194 | 0.84 | 3.656 | 23 |

## The run that the report quotes

```
DAV:  17    -0.467705496172E+03    0.28912E-04   -0.25436E-04  8272   0.873E-02    0.467E-02
DAV:  18    -0.467705518275E+03   -0.22103E-04   -0.57583E-05  8120   0.515E-02    0.217E-02
DAV:  19    -0.467705525238E+03   -0.69626E-05   -0.23044E-05  7784   0.496E-02    0.971E-03
DAV:  20    -0.467705526314E+03   -0.10761E-05   -0.26301E-06  4600   0.301E-02    0.665E-03
DAV:  21    -0.467705524528E+03    0.17860E-05   -0.10816E-06  3696   0.194E-02    0.290E-03
DAV:  22    -0.467705522697E+03    0.18310E-05   -0.17543E-06  4136   0.160E-02    0.174E-03
DAV:  23    -0.467705522549E+03    0.14854E-06   -0.10380E-06  3656   0.133E-02
   1 F= -.46770552E+03 E0= -.46770552E+03  d E =-.102989E-14  mag=     5.0000
```

```
  FREE ENERGIE OF THE ION-ELECTRON SYSTEM (eV)
  ---------------------------------------------------
  free  energy   TOTEN  =      -467.70552255 eV

  energy  without entropy=     -467.70552255  energy(sigma->0) =     -467.70552255
 POSITION                                       TOTAL-FORCE (eV/Angst)
 -----------------------------------------------------------------------------------
      4.61337      8.19629      3.13110         0.001505     -0.008245      0.004555
      0.77198      6.10583      8.70667         0.014688     -0.218471     -0.000716
      6.98409      3.18877      1.88625        -0.003945      0.005704      0.010483
     -1.04493      5.64114      7.12451         0.005877      0.006187      0.006245
      4.87433      3.78070      7.35372        -0.001411      0.003456     -0.011422
     -0.12178      4.31321      1.28665        -0.008331     -0.003016      0.003445
      7.81813      0.91593      2.32229        -0.000577     -0.006301     -0.004586
      1.10853     -0.23481      4.75034         0.009343     -0.003996      0.000257
      5.95016      7.71098      5.30274        -0.009330     -0.007777     -0.000876
      2.89596      6.30361      3.25709         0.003065      0.005218      0.014939
      1.23280      3.34704      5.05929         0.003038      0.003799      0.000994
      1.49846      3.90989      8.99560        -0.052170      0.151966     -0.020839
      0.20473     -0.12494      8.41073         0.006558     -0.004897      0.014536
      3.74161      9.32394      0.84998         0.011851      0.017293      0.003729
      0.46685      8.27079      1.04856        -0.007501      0.013387     -0.001268
      6.32544      6.86041      1.76165        -0.001828      0.004258      0.000175
      4.72258      3.37692      1.10453        -0.003593     -0.003940     -0.012993
      6.56844      3.98639      4.19266         0.004213      0.003763      0.007840
      4.59861      0.78692      4.33930        -0.000518      0.001287     -0.006267
      5.72595      0.27019      8.20005         0.007136     -0.007164     -0.000156
      2.24369      7.02815      6.93303         0.003351      0.029803     -0.007742
      3.78738      4.96998      5.32536         0.008162     -0.016458     -0.013214
      5.38516      6.78601      8.63023         0.006676      0.002048      0.000851
     -0.33535      6.30563      3.92560         0.001473      0.001051      0.001161
      7.61272      1.34817      5.83812        -0.003410      0.009370      0.001827
      2.86979      1.17577      7.19434         0.007634      0.016965      0.000080
      2.03009      1.76141      2.22843        -0.001957      0.004710      0.008963
 -----------------------------------------------------------------------------------
    total drift:                               -0.002861     -0.006498     -0.003539
```

## Frequencies at the wave vectors that the supercell holds, in THz
